# A search under pressure: LiSn2Pd2Cl9

DFT here is VASP in r²SCAN+rVV10.

S1 at 1 GPa, as DFT relaxed it:
P1; a 6.173, b 6.492, c 9.505, α 78.9, β 72.9, γ 72.9
Li 0.243 0.309 0.746
Sn 0.077 0.822 0.895
Sn 0.570 0.237 0.348
Pd 0.858 0.814 0.162
Pd 0.904 0.309 0.140
Cl 0.883 0.203 0.828
Cl 0.611 0.327 0.567
Cl 0.582 0.857 0.417
Cl 0.038 0.702 0.686
Cl 0.646 0.634 0.088
Cl 0.167 0.392 0.384
Cl 0.268 0.397 0.973
Cl 0.118 0.968 0.214
Cl 0.447 0.897 0.798
Li has 5 Cl at 2.38–2.62 Å; Sn has 3 or 4 Cl at 2.34–2.71 Å; Pd has 3 Cl at 2.31–2.53 Å; Sn–Pd contacts of 2.48–2.50 Å.

VASP's OSZICAR for S1 at 1 GPa, and the stress from its OUTCAR, to which the script adds a correction for the finite basis (the Pulay stress):
       N       E                     dE             d eps       ncg     rms          rms(c)
DAV:   1    -0.161813657515E+03   -0.16181E+03   -0.27280E+00  7184   0.139E+01    0.273E+00
DAV:   2    -0.161812891619E+03    0.76590E-03   -0.27005E-01  8304   0.505E+00    0.171E+00
DAV:   3    -0.161814380797E+03   -0.14892E-02   -0.61024E-02  8488   0.231E+00    0.715E-01
DAV:   4    -0.161817069602E+03   -0.26888E-02   -0.19192E-02  8248   0.785E-01    0.337E-01
DAV:   5    -0.161816656204E+03    0.41340E-03   -0.15825E-03  8560   0.388E-01    0.189E-01
DAV:   6    -0.161816522552E+03    0.13365E-03   -0.85251E-04  8232   0.217E-01    0.697E-02
DAV:   7    -0.161816499777E+03    0.22775E-04   -0.15561E-04  7376   0.950E-02    0.344E-02
DAV:   8    -0.161816493158E+03    0.66193E-05   -0.76095E-06  4152   0.482E-02    0.161E-02
DAV:   9    -0.161816487147E+03    0.60104E-05   -0.37333E-06  3440   0.525E-02    0.516E-03
DAV:  10    -0.161816488790E+03   -0.16431E-05   -0.46487E-06  3336   0.335E-02
   1 F= -.16181649E+03 E0= -.16181649E+03  d E =-.703343E-73
  in kB       7.88555     7.87670     7.81086    -0.06768    -0.04696     0.02250
  external pressure =        7.86 kB  Pullay stress =        0.00 kB

S44 at 1 GPa, as DFT relaxed it:
P1; a 6.173, b 6.846, c 8.762, α 75.4, β 73.5, γ 72.8
Li 0.929 0.344 0.764
Sn 0.053 0.835 0.867
Sn 0.791 0.733 0.296
Pd 0.179 0.612 0.116
Pd 0.692 0.297 0.187
Cl 0.689 0.072 0.850
Cl 0.699 0.499 0.543
Cl 0.810 0.037 0.397
Cl 0.095 0.636 0.668
Cl 0.314 0.382 0.340
Cl 0.417 0.886 0.256
Cl 0.583 0.550 0.971
Cl 0.059 0.225 0.028
Cl 0.273 0.057 0.676
Li has 6 Cl at 2.37–2.67 Å; Sn has 3 Cl at 2.32–2.50 Å; Pd has 2 or 4 Cl at 2.28–2.42 Å; Sn–Pd contacts of 2.50 Å.

VASP's OSZICAR for S44 at 1 GPa, and the stress from its OUTCAR, to which the script adds a correction for the finite basis (the Pulay stress):
       N       E                     dE             d eps       ncg     rms          rms(c)
DAV:   1    -0.161681155314E+03   -0.16168E+03   -0.30145E+00  7776   0.147E+01    0.288E+00
DAV:   2    -0.161685860821E+03   -0.47055E-02   -0.22389E-01  7984   0.505E+00    0.172E+00
DAV:   3    -0.161691626123E+03   -0.57653E-02   -0.59528E-02  8584   0.314E+00    0.654E-01
DAV:   4    -0.161693426289E+03   -0.18002E-02   -0.16285E-02  8184   0.121E+00    0.323E-01
DAV:   5    -0.161693194360E+03    0.23193E-03   -0.19181E-03  8656   0.459E-01    0.199E-01
DAV:   6    -0.161693023657E+03    0.17070E-03   -0.71627E-04  8200   0.218E-01    0.867E-02
DAV:   7    -0.161692971016E+03    0.52641E-04   -0.21644E-04  7984   0.142E-01    0.370E-02
DAV:   8    -0.161692958239E+03    0.12776E-04   -0.90242E-06  3928   0.581E-02    0.193E-02
DAV:   9    -0.161692938978E+03    0.19261E-04   -0.55681E-06  3568   0.607E-02    0.578E-03
DAV:  10    -0.161692943810E+03   -0.48321E-05   -0.42486E-06  3080   0.352E-02    0.333E-03
DAV:  11    -0.161692941096E+03    0.27143E-05   -0.32633E-06  3120   0.506E-02
   1 F= -.16169294E+03 E0= -.16169294E+03  d E =-.251030E-89
  in kB       7.77817     7.76255     7.85987    -0.03315    -0.02982     0.03763
  external pressure =        7.80 kB  Pullay stress =        0.00 kB

S6 at 1 GPa, as DFT relaxed it:
P1; a 6.156, b 6.473, c 27.361, α 84.2, β 85.4, γ 73.3
Li 0.526 0.217 0.251
Li 0.850 0.269 0.583
Li 0.112 0.352 0.907
Sn 0.414 0.740 0.302
Sn 0.666 0.429 0.118
Sn 0.734 0.788 0.633
Sn 0.049 0.179 0.451
Sn 0.008 0.838 0.962
Sn 0.372 0.227 0.784
Pd 0.828 0.842 0.047
Pd 0.833 0.338 0.035
Pd 0.279 0.745 0.390
Pd 0.317 0.240 0.382
Pd 0.599 0.792 0.721
Pd 0.638 0.287 0.714
Cl 0.191 0.114 0.278
Cl 0.651 0.795 0.134
Cl 0.831 0.236 0.190
Cl 0.299 0.605 0.234
Cl 0.587 0.676 0.017
Cl 0.289 0.410 0.129
Cl 0.629 0.318 0.327
Cl 0.083 0.019 0.067
Cl 0.750 0.812 0.267
Cl 0.517 0.165 0.610
Cl 0.161 0.282 0.524
Cl 0.083 0.801 0.474
Cl 0.628 0.657 0.563
Cl 0.043 0.562 0.365
Cl 0.657 0.334 0.464
Cl 0.950 0.367 0.659
Cl 0.556 0.904 0.407
Cl 0.073 0.861 0.601
Cl 0.792 0.244 0.948
Cl 0.468 0.344 0.856
Cl 0.407 0.848 0.805
Cl 0.886 0.747 0.889
Cl 0.363 0.608 0.697
Cl 0.978 0.372 0.797
Cl 0.228 0.450 0.980
Cl 0.877 0.950 0.739
Cl 0.323 0.949 0.926
Li has 5 Cl at 2.38–2.62 Å; Sn has 3 or 4 Cl at 2.34–2.71 Å; Pd has 3 Cl at 2.30–2.58 Å; Sn–Pd contacts of 2.46–2.50 Å.

VASP's OSZICAR for S6 at 1 GPa, and the stress from its OUTCAR, to which the script adds a correction for the finite basis (the Pulay stress):
       N       E                     dE             d eps       ncg     rms          rms(c)
DAV:   1    -0.485280225266E+03   -0.48528E+03   -0.88043E+00  8864   0.158E+01    0.482E+00
DAV:   2    -0.485214836479E+03    0.65389E-01   -0.93843E-01  9592   0.955E+00    0.307E+00
DAV:   3    -0.485226089639E+03   -0.11253E-01   -0.19246E-01  9680   0.331E+00    0.191E+00
DAV:   4    -0.485235288774E+03   -0.91991E-02   -0.62299E-02  9680   0.123E+00    0.746E-01
DAV:   5    -0.485234982158E+03    0.30662E-03   -0.10783E-02  9488   0.706E-01    0.347E-01
DAV:   6    -0.485234607442E+03    0.37472E-03   -0.29442E-03  9680   0.306E-01    0.262E-01
DAV:   7    -0.485234585778E+03    0.21664E-04   -0.12703E-03  9200   0.157E-01    0.118E-01
DAV:   8    -0.485234487765E+03    0.98013E-04   -0.18807E-04  7480   0.101E-01    0.705E-02
DAV:   9    -0.485234459661E+03    0.28104E-04   -0.58628E-05  4680   0.547E-02    0.334E-02
DAV:  10    -0.485234437540E+03    0.22121E-04   -0.12693E-05  3704   0.595E-02    0.112E-02
DAV:  11    -0.485234450067E+03   -0.12527E-04   -0.10827E-05  3632   0.421E-02
   1 F= -.48523445E+03 E0= -.48523445E+03  d E =-.726881E-53
  in kB       8.27083     8.00635     8.54822    -0.15737    -0.00110    -0.00716
  external pressure =        8.28 kB  Pullay stress =        0.00 kB

SnPd3 at 1 GPa, as DFT relaxed it:
Pm-3m; a 3.980, b 3.980, c 3.980, α 90.0, β 90.0, γ 90.0
Sn 1a 0.000 0.000 0.000
Pd 3c 0.000 0.500 0.500
Sn has 12 neighbours at 2.81 Å; Pd has 12 neighbours at 2.81 Å.

VASP's OSZICAR for SnPd3 at 1 GPa, and the stress from its OUTCAR, to which the script adds a correction for the finite basis (the Pulay stress):
       N       E                     dE             d eps       ncg     rms          rms(c)
DAV:   1    -0.896113511534E+02   -0.89611E+02   -0.96680E-01  4480   0.121E+01    0.123E+00
DAV:   2    -0.895989309238E+02    0.12420E-01   -0.11081E-01  6048   0.469E+00    0.863E-01
DAV:   3    -0.895991550678E+02   -0.22414E-03   -0.73282E-03  5280   0.169E+00    0.605E-01
DAV:   4    -0.895989302398E+02    0.22483E-03   -0.20015E-03  5040   0.631E-01    0.204E-01
DAV:   5    -0.895989564188E+02   -0.26179E-04   -0.44538E-04  5712   0.165E-01    0.471E-02
DAV:   6    -0.895989555922E+02    0.82662E-06   -0.33836E-05  5200   0.733E-02    0.174E-02
DAV:   7    -0.895989506849E+02    0.49073E-05   -0.64352E-06  3664   0.272E-02    0.497E-03
DAV:   8    -0.895989512634E+02   -0.57849E-06   -0.89027E-07  3456   0.212E-02
   1 F= -.89598951E+02 E0= -.89597103E+02  d E =-.369742E-02
  in kB       0.14303     0.14303     0.14303    -0.00000    -0.00000     0.00000
  external pressure =        0.14 kB  Pullay stress =        0.00 kB

SnCl4 at 1 GPa, as DFT relaxed it:
C2/c; a 11.574, b 5.136, c 10.191, α 90.0, β 116.4, γ 90.0
Sn 4e 0.000 0.746 0.250
Cl 8f 0.370 0.502 0.314
Cl 8f 0.870 0.510 0.555
Sn has 4 Cl at 2.30 Å.

VASP's OSZICAR for SnCl4 at 1 GPa, and the stress from its OUTCAR, to which the script adds a correction for the finite basis (the Pulay stress):
       N       E                     dE             d eps       ncg     rms          rms(c)
DAV:   1    -0.106138235819E+03   -0.10614E+03   -0.21534E+00  6068   0.167E+01    0.329E+00
DAV:   2    -0.106138550983E+03   -0.31516E-03   -0.11548E-01  5908   0.361E+00    0.201E+00
DAV:   3    -0.106144435655E+03   -0.58847E-02   -0.35333E-02  6460   0.280E+00    0.307E-01
DAV:   4    -0.106143987029E+03    0.44863E-03   -0.34879E-03  6460   0.686E-01    0.174E-01
DAV:   5    -0.106143940669E+03    0.46360E-04   -0.39144E-04  5660   0.184E-01    0.126E-01
DAV:   6    -0.106143896047E+03    0.44622E-04   -0.35837E-05  5116   0.206E-01    0.408E-02
DAV:   7    -0.106143854360E+03    0.41687E-04   -0.16190E-05  3844   0.405E-02    0.513E-03
DAV:   8    -0.106143859980E+03   -0.56198E-05   -0.60168E-07  2556   0.349E-02    0.305E-03
DAV:   9    -0.106143860805E+03   -0.82555E-06   -0.72942E-07  2396   0.123E-02
   1 F= -.10614386E+03 E0= -.10614386E+03  d E =-.104839E-19
  in kB       9.79314     9.83438     9.79830     0.00000    -0.00000     0.04356
  external pressure =        9.81 kB  Pullay stress =        0.00 kB

PdCl2 at 1 GPa, as DFT relaxed it:
P21/c; a 5.429, b 3.751, c 6.449, α 90.0, β 107.7, γ 90.0
Pd 2a 0.000 0.500 0.500
Cl 4e 0.263 0.743 0.315
Pd has 4 Cl at 2.31 Å.

VASP's OSZICAR for PdCl2 at 1 GPa, and the stress from its OUTCAR, to which the script adds a correction for the finite basis (the Pulay stress):
       N       E                     dE             d eps       ncg     rms          rms(c)
DAV:   1    -0.692840141490E+02   -0.69284E+02   -0.12870E+00  5512   0.114E+01    0.187E+00
DAV:   2    -0.692798634902E+02    0.41507E-02   -0.87047E-02  7104   0.478E+00    0.116E+00
DAV:   3    -0.692811516321E+02   -0.12881E-02   -0.85128E-03  6840   0.122E+00    0.763E-01
DAV:   4    -0.692818857712E+02   -0.73414E-03   -0.26768E-03  6440   0.480E-01    0.123E-01
DAV:   5    -0.692818758345E+02    0.99367E-05   -0.29465E-04  7088   0.224E-01    0.556E-02
DAV:   6    -0.692818786132E+02   -0.27787E-05   -0.54858E-05  6896   0.872E-02    0.243E-02
DAV:   7    -0.692818781826E+02    0.43060E-06   -0.71302E-06  5240   0.266E-02
   1 F= -.69281878E+02 E0= -.69281878E+02  d E =-.104265E-20
  in kB       6.79935     6.81827     6.83743     0.00000     0.00000    -0.08565
  external pressure =        6.82 kB  Pullay stress =        0.00 kB

Li2SnCl6 at 1 GPa, as DFT relaxed it:
R-3; a 6.217, b 6.217, c 17.067, α 90.0, β 90.0, γ 120.0
Li 6c 0.667 0.333 0.001
Sn 3a 0.000 0.000 0.000
Cl 18f 0.003 0.325 0.081
Li has 6 Cl at 2.52 Å; Sn has 6 Cl at 2.44 Å.

VASP's OSZICAR for Li2SnCl6 at 1 GPa, and the stress from its OUTCAR, to which the script adds a correction for the finite basis (the Pulay stress):
       N       E                     dE             d eps       ncg     rms          rms(c)
DAV:   1    -0.815723512886E+02   -0.81572E+02   -0.15399E+00  5792   0.120E+01    0.247E+00
DAV:   2    -0.815744129749E+02   -0.20617E-02   -0.10781E-01  6136   0.362E+00    0.159E+00
DAV:   3    -0.815789649981E+02   -0.45520E-02   -0.30993E-02  7128   0.234E+00    0.508E-01
DAV:   4    -0.815794012508E+02   -0.43625E-03   -0.46006E-03  6504   0.771E-01    0.256E-01
DAV:   5    -0.815793451515E+02    0.56099E-04   -0.47059E-04  5976   0.146E-01    0.797E-02
DAV:   6    -0.815793604936E+02   -0.15342E-04   -0.20438E-04  6952   0.976E-02    0.355E-02
DAV:   7    -0.815793650809E+02   -0.45873E-05   -0.86422E-06  5328   0.374E-02    0.134E-02
DAV:   8    -0.815793657503E+02   -0.66939E-06   -0.35419E-06  3480   0.218E-02
   1 F= -.81579366E+02 E0= -.81579366E+02  d E =-.242139E-16
  in kB       9.92833     9.92833     9.51415     0.00001     0.00000    -0.00000
  external pressure =        9.79 kB  Pullay stress =        0.00 kB
